# Thermal conductivity of the lattice: Li2Cr2AsBr5, polymorph F2

The nominal charges in Li2Cr2AsBr5 are Li +1, Cr +3, As -3 and Br -1.

Thermal conductivity of the lattice of polymorph F2, from three-phonon and isotope scattering in the learned potential (phono3py, relaxation times, with the terms between branches)
Polymorph F2's values are those of ordering F2-1 (Cm, 20 atoms) alone. It stands for 100% of the weight at 300 K, which is its own and that of any other orderings that weren't calculated and are assigned to it. It is periodic, so disorder among the sites isn't included.
| T (K) | Mean over directions (W/(m K)) | Share from coherence between branches |
| --- | --- | --- |
| 100 | 4.44 | 2% |
| 200 | 1.98 | 9% |
| 300 | 1.36 | 15% |
| 600 | 0.789 | 29% |
| 900 | 0.606 | 38% |

At 300 K, in W/(m K)
| Mean | Error bar | Along a | Along b | Along c | Mean with 30 nm grains |
| --- | --- | --- | --- | --- | --- |
| 1.36 | ±0.15 | 0.665 | 3.02 | 0.533 | 1.03 |

Sources of the error bar of F2, added in quadrature
| Source | Arithmetic | Change (W/(m K)) |
| --- | --- | --- |
| Mesh, carried on to an endless one | (1.358 − 1.304)/(∛(336/132) − 1) | 0.148 |
| Range of the constants | 1.276 − 1.304 | −0.028 |

Diffusivity κ/C and effusivity √(κC) of F2, from the mean conductivity and the harmonic heat capacity
| T (K) | κ (W/(m K)) | C (MJ/(m³ K)) | Diffusivity (mm²/s) | Effusivity (W √s/(m² K)) |
| --- | --- | --- | --- | --- |
| 100 | 4.44 | 1.19 | 3.72 | 2300 |
| 300 | 1.36 | 1.66 | 0.818 | 1500 |
| 600 | 0.789 | 1.73 | 0.457 | 1170 |

The modes of F2 at 300 K, with medians weighted by the heat carried as particles
| Median frequency (THz) | Speed (km/s) | Lifetime (ps) | Mean free path (nm) |
| --- | --- | --- | --- |
| 1.4 | 1.58 | 5.6 | 9.7 |

Anharmonicity of F2
| T (K) | Width ÷ frequency, capped at 100%, mean by heat capacity | Heat capacity in overdamped modes | Anharmonic share of the rms force |
| --- | --- | --- | --- |
| 100 | 1.5% | 0.0% | 21% |
| 300 | 6.1% | 0.0% | 35% |
| 600 | 12.7% | 0.0% | 48% |

Limits and warnings
The bar is the mean's alone, and covers the mesh and the range of the third-order constants, but those constants weren't tested against DFT for F2. It doesn't cover the harmonic supercell's size, four-phonon scattering, the shift of frequencies with temperature or defects, which may matter more.
The potential has no spins, so magnetic order, its heat capacity and its coupling to the lattice are left out.
In F2 48% of the rms force at 600 K isn't harmonic, so its values at that temperature and above are rough.
For Li in F2 53% of the rms force isn't harmonic at 300 K, so that element's motion is rough from there.
No separate long-range electric term is added to the phonons, so the splitting of longitudinal from transverse optical modes is missing at Γ and rough near it.
The values are for a perfect crystal, and assume that the phase survives at each temperature.

Wall time and hardware
The test of anharmonicity, the third-order constants and phono3py's three runs, in the learned potential, for F2 (20 atoms in the cell): 348 s on one H100 and 20 CPU cores, both shared with up to five other calculations.


The mesh misses the longest sound waves, which its part of the bar doesn't cover. In other structures that left the conductivity
  too low as a rule, most of all when cold.